# A comparison of methods: Cs16ScGaFeCoH28 (part 1 of 2)

The nominal charges in Cs16ScGaFeCoH28 are Cs +1, Sc +3, Ga +3, Fe +3, Co +3 and H -1.

VASP's OUTCAR for polymorph F2, relaxed in r2SCAN+D3(BJ)
  FREE ENERGIE OF THE ION-ELECTRON SYSTEM (eV)
  ---------------------------------------------------
  free  energy   TOTEN  =      -594.1307301100 eV
  energy  without entropy=     -594.1307301100  energy(sigma->0) =     -594.13073011
 Edisp (eV)   -2.43726
  in kB      -2.31710    -2.31017    -2.30427     0.02472     0.06975    -0.04030
  external pressure =       -2.31 kB  Pullay stress =        0.00 kB
 VOLUME and BASIS-vectors are now :
 -----------------------------------------------------------------------------
  energy-cutoff  :      600.00
  volume of cell :     1131.33
      direct lattice vectors                 reciprocal lattice vectors
     9.911708381 -0.009418743 -0.004834757     0.100853266 -0.035872619 -0.007024089
     3.860408865 10.853374036 -0.000585599     0.000066287  0.092111319 -0.043550811
     2.499416247  4.968531477 10.512402871     0.000046387 -0.000011367  0.095120074
  length of vectors
     9.911714035 11.519482841 11.893023196     0.107273314  0.101888040  0.095120086

VASP's OUTCAR for polymorph F2, relaxed in r2SCAN+D4
  FREE ENERGIE OF THE ION-ELECTRON SYSTEM (eV)
  ---------------------------------------------------
  free  energy   TOTEN  =      -593.8968092374 eV
  energy  without entropy=     -593.8968092374  energy(sigma->0) =     -593.89680924
  Edisp (eV):   -2.19418
  in kB      -2.30290    -2.37759    -2.27998     0.00073    -0.00883     0.02287
  external pressure =       -2.32 kB  Pullay stress =        0.00 kB
 VOLUME and BASIS-vectors are now :
 -----------------------------------------------------------------------------
  energy-cutoff  :      600.00
  volume of cell :     1135.41
      direct lattice vectors                 reciprocal lattice vectors
     9.927009365 -0.012207579 -0.004171024     0.100688318 -0.035786103 -0.007016404
     3.863327554 10.869323449  0.003024541     0.000094810  0.091980468 -0.043557478
     2.502593745  4.978862886 10.519328303     0.000039897 -0.000040636  0.095072846
  length of vectors
     9.927017747 11.535488771 11.904130336     0.107088806  0.101772636  0.095072863

VASP's OUTCAR for polymorph F1, relaxed in r2SCAN+D3(BJ)
  FREE ENERGIE OF THE ION-ELECTRON SYSTEM (eV)
  ---------------------------------------------------
  free  energy   TOTEN  =      -594.08875149 eV
  energy  without entropy=     -594.08875149  energy(sigma->0) =     -594.08875149
 Edisp (eV)   -2.46131
  in kB      -2.90213    -2.86163    -2.82583     0.02745    -0.02492    -0.00978
  external pressure =       -2.86 kB  Pullay stress =        0.00 kB
 VOLUME and BASIS-vectors are now :
 -----------------------------------------------------------------------------
  energy-cutoff  :      600.00
  volume of cell :     1114.19
      direct lattice vectors                 reciprocal lattice vectors
    10.950238789  0.005203964 -0.001658937     0.091324764  0.013290611  0.058554663
    -1.621758621 11.064338137  0.018015793    -0.000036571  0.090306897  0.041888253
    -5.271411212 -4.264638735  9.189533549     0.000016558 -0.000174645  0.108747901
  length of vectors
    10.950240151 11.182575911 11.420264733     0.109295478  0.099548795  0.108748043

VASP's OUTCAR for polymorph F1, relaxed in r2SCAN+D4
  FREE ENERGIE OF THE ION-ELECTRON SYSTEM (eV)
  ---------------------------------------------------
  free  energy   TOTEN  =      -593.81319525 eV
  energy  without entropy=     -593.81319525  energy(sigma->0) =     -593.81319525
  Edisp (eV):   -2.18093
  in kB      -2.55593    -2.48139    -2.43244     0.05069    -0.00502    -0.01732
  external pressure =       -2.49 kB  Pullay stress =        0.00 kB
 VOLUME and BASIS-vectors are now :
 -----------------------------------------------------------------------------
  energy-cutoff  :      600.00
  volume of cell :     1116.72
      direct lattice vectors                 reciprocal lattice vectors
    10.957250234  0.008141717 -0.000811214     0.091258271  0.013231933  0.058484826
    -1.619831585 11.071129323  0.022751010    -0.000063949  0.090229751  0.041807929
    -5.275219135 -4.264801644  9.196213491     0.000008208 -0.000222057  0.108642135
  length of vectors
    10.957253289 11.189024821 11.427458710     0.109195380  0.099445035  0.108642363

VASP's OUTCAR for polymorph F3, relaxed in r2SCAN+D3(BJ)
  FREE ENERGIE OF THE ION-ELECTRON SYSTEM (eV)
  ---------------------------------------------------
  free  energy   TOTEN  =      -593.94776853 eV
  energy  without entropy=     -593.94776853  energy(sigma->0) =     -593.94776853
 Edisp (eV)   -2.51807
  in kB      -2.68768    -2.68928    -2.67720    -0.00045     0.01661     0.01500
  external pressure =       -2.68 kB  Pullay stress =        0.00 kB
 VOLUME and BASIS-vectors are now :
 -----------------------------------------------------------------------------
  energy-cutoff  :      600.00
  volume of cell :     1086.56
      direct lattice vectors                 reciprocal lattice vectors
    10.392311553 -0.011940397  0.006897731     0.096187799 -0.033300119 -0.001622907
     3.412101079  9.855902005 -0.000132636     0.000147079  0.101410510 -0.046045340
     1.844868760  4.812124781 10.604142980    -0.000062566  0.000022929  0.094303244
  length of vectors
    10.392320702 10.429824453 11.790162594     0.101801888  0.111374532  0.094303268

VASP's OUTCAR for polymorph F3, relaxed in r2SCAN+D4
  FREE ENERGIE OF THE ION-ELECTRON SYSTEM (eV)
  ---------------------------------------------------
  free  energy   TOTEN  =      -593.62905376 eV
  energy  without entropy=     -593.62905376  energy(sigma->0) =     -593.62905376
  Edisp (eV):   -2.19044
  in kB      -2.30168    -2.30195    -2.29001     0.03061     0.01335    -0.01704
  external pressure =       -2.30 kB  Pullay stress =        0.00 kB
 VOLUME and BASIS-vectors are now :
 -----------------------------------------------------------------------------
  energy-cutoff  :      600.00
  volume of cell :     1090.71
      direct lattice vectors                 reciprocal lattice vectors
    10.409110363 -0.014137660  0.006567259     0.096025558 -0.033247739 -0.001626093
     3.415547425  9.864859325 -0.002718955     0.000166584  0.101299574 -0.045963913
     1.846491481  4.813803771 10.615803431    -0.000059362  0.000046513  0.094188416
  length of vectors
    10.409122035 10.439416704 11.801589725     0.101631512  0.111239889  0.094188446

VASP's OUTCAR for polymorph F3, relaxed in r2SCAN+rVV10
  FREE ENERGIE OF THE ION-ELECTRON SYSTEM (eV)
  ---------------------------------------------------
  free  energy   TOTEN  =      -582.6149693252 eV
  energy  without entropy=     -582.6149693252  energy(sigma->0) =     -582.61496933
  in kB       -2.6976200     -2.6872958     -2.7876980     -0.0358711      0.0264688      0.0294569
  external PRESSURE =      -2.7242046 kB  Pullay stress =       0.0000000 kB
 VOLUME and BASIS-vectors are now :
 -----------------------------------------------------------------------------
  energy-cutoff  :      600.00
  volume of cell :     1072.63
      direct lattice vectors                 reciprocal lattice vectors
    10.343006564  0.007899878 -0.006007778     0.096708292 -0.033449558 -0.001621875
     3.399698569  9.829091208  0.000175672    -0.000104610  0.101775815 -0.046267701
     1.837092771  4.799626441 10.553662729     0.000055054 -0.000020736  0.094753680
  length of vectors
    10.343011326 10.400431932 11.738446269     0.102342549  0.111799051  0.094753699

VASP's OUTCAR for polymorph S29, relaxed in r2SCAN+D3(BJ)
  FREE ENERGIE OF THE ION-ELECTRON SYSTEM (eV)
  ---------------------------------------------------
  free  energy   TOTEN  =      -593.88546412 eV
  energy  without entropy=     -593.88546412  energy(sigma->0) =     -593.88546412
 Edisp (eV)   -2.40783
  in kB      -2.70340    -2.60722    -2.66209     0.03630    -0.02053    -0.02126
  external pressure =       -2.66 kB  Pullay stress =        0.00 kB
 VOLUME and BASIS-vectors are now :
 -----------------------------------------------------------------------------
  energy-cutoff  :      600.00
  volume of cell :     1132.88
      direct lattice vectors                 reciprocal lattice vectors
     8.269154652 -0.001187929 -0.006526776     0.120962865  0.033534105  0.033830271
    -3.293657620 11.883220743 -0.002450924     0.000046939  0.084174386  0.044149227
    -1.548796354 -6.048227769 11.533125160     0.000068465  0.000036866  0.086735295
  length of vectors
     8.269157313 12.331225477 13.114602748     0.130003993  0.095049901  0.086735330

VASP's OUTCAR for polymorph S29, relaxed in r2SCAN+D4
  FREE ENERGIE OF THE ION-ELECTRON SYSTEM (eV)
  ---------------------------------------------------
  free  energy   TOTEN  =      -593.57219361 eV
  energy  without entropy=     -593.57219361  energy(sigma->0) =     -593.57219361
  Edisp (eV):   -2.08812
  in kB      -3.15280    -2.90239    -2.92720     0.00415    -0.05283    -0.02294
  external pressure =       -2.99 kB  Pullay stress =        0.00 kB
 VOLUME and BASIS-vectors are now :
 -----------------------------------------------------------------------------
  energy-cutoff  :      600.00
  volume of cell :     1137.50
      direct lattice vectors                 reciprocal lattice vectors
     8.290421516 -0.000776938 -0.007007535     0.120652844  0.033486476  0.033809334
    -3.301534614 11.894496836  0.001028173     0.000045157  0.084081215  0.044101924
    -1.553726787 -6.050934238 11.537820121     0.000073275  0.000012845  0.086688089
  length of vectors
     8.290424514 12.344196484 13.120562687     0.129697818  0.094945418  0.086688121

VASP's OUTCAR for polymorph S29, relaxed in r2SCAN+rVV10
  FREE ENERGIE OF THE ION-ELECTRON SYSTEM (eV)
  ---------------------------------------------------
  free  energy   TOTEN  =      -582.4913463455 eV
  energy  without entropy=     -582.4913463455  energy(sigma->0) =     -582.49134635
  in kB       -2.4164625     -2.2768999     -2.2423732     -0.0205189     -0.0191052      0.0209854
  external PRESSURE =      -2.3119119 kB  Pullay stress =       0.0000000 kB
 VOLUME and BASIS-vectors are now :
 -----------------------------------------------------------------------------
  energy-cutoff  :      600.00
  volume of cell :     1115.05
      direct lattice vectors                 reciprocal lattice vectors
     8.238438390  0.000766234  0.019160677     0.121299447  0.033679848  0.034245935
    -3.280848306 11.813499963  0.002575366    -0.000111287  0.084608319  0.044466138
    -1.560937502 -6.018527721 11.447897670    -0.000202997 -0.000075405  0.087284962
  length of vectors
     8.238460707 12.260617994 13.027415818     0.130463298  0.095581470  0.087285230

VASP's OUTCAR for polymorph S34, relaxed in r2SCAN+D3(BJ)
  FREE ENERGIE OF THE ION-ELECTRON SYSTEM (eV)
  ---------------------------------------------------
  free  energy   TOTEN  =      -593.90014650 eV
  energy  without entropy=     -593.90014650  energy(sigma->0) =     -593.90014650
 Edisp (eV)   -2.41807
  in kB      -2.85578    -2.80381    -2.78736     0.00350    -0.01751    -0.01969
  external pressure =       -2.82 kB  Pullay stress =        0.00 kB
 VOLUME and BASIS-vectors are now :
 -----------------------------------------------------------------------------
  energy-cutoff  :      600.00
  volume of cell :     1128.14
      direct lattice vectors                 reciprocal lattice vectors
     8.206723175  0.001224284 -0.009231749     0.121884231  0.034352728  0.033818498
    -3.355762382 11.907416065 -0.001115000     0.000036686  0.083995712  0.043751795
    -1.509021759 -6.014598091 11.548230435     0.000097439  0.000035572  0.086624613
  length of vectors
     8.206728459 12.371244874 13.107790166     0.131070846  0.094707447  0.086624675

VASP's OUTCAR for polymorph S34, relaxed in r2SCAN+D4
  FREE ENERGIE OF THE ION-ELECTRON SYSTEM (eV)
  ---------------------------------------------------
  free  energy   TOTEN  =      -593.58597369 eV
  energy  without entropy=     -593.58597369  energy(sigma->0) =     -593.58597369
  Edisp (eV):   -2.09560
  in kB      -2.54313    -2.52767    -2.52564    -0.01287    -0.01229    -0.00631
  external pressure =       -2.53 kB  Pullay stress =        0.00 kB
 VOLUME and BASIS-vectors are now :
 -----------------------------------------------------------------------------
  energy-cutoff  :      600.00
  volume of cell :     1132.74
      direct lattice vectors                 reciprocal lattice vectors
     8.216068694  0.002709473 -0.010716554     0.121745490  0.034293196  0.033800460
    -3.357430763 11.923711268 -0.004441359     0.000029352  0.083891053  0.043713252
    -1.513897496 -6.027206945 11.567960390     0.000112796  0.000063978  0.086493758
  length of vectors
     8.216076130 12.387382753 13.131519972     0.130921575  0.094596818  0.086493856

VASP's OUTCAR for polymorph S34, relaxed in r2SCAN+rVV10
  FREE ENERGIE OF THE ION-ELECTRON SYSTEM (eV)
  ---------------------------------------------------
  free  energy   TOTEN  =      -582.5103171908 eV
  energy  without entropy=     -582.5103171908  energy(sigma->0) =     -582.51031719
  in kB       -2.6985812     -2.6201946     -2.6168255      0.0133328     -0.0119253     -0.0273164
  external PRESSURE =      -2.6452004 kB  Pullay stress =       0.0000000 kB
 VOLUME and BASIS-vectors are now :
 -----------------------------------------------------------------------------
  energy-cutoff  :      600.00
  volume of cell :     1111.97
      direct lattice vectors                 reciprocal lattice vectors
     8.171302436 -0.001598756  0.012767448     0.122333087  0.034503149  0.034032586
    -3.340714511 11.857519184 -0.012982504    -0.000052112  0.084368075  0.043917202
    -1.507813439 -5.976069001 11.478665320    -0.000136127  0.000057044  0.087129960
  length of vectors
     8.171312567 12.319143769 13.028686028     0.131582934  0.095114117  0.087130085

VASP's OUTCAR for polymorph S47, relaxed in r2SCAN+D3(BJ)
  FREE ENERGIE OF THE ION-ELECTRON SYSTEM (eV)
  ---------------------------------------------------
  free  energy   TOTEN  =      -593.96746308 eV
  energy  without entropy=     -593.96746308  energy(sigma->0) =     -593.96746308
 Edisp (eV)   -2.47802
  in kB      -4.64258    -3.76796    -3.55760     0.02031     0.04386    -0.04967
  external pressure =       -3.99 kB  Pullay stress =        0.00 kB
 VOLUME and BASIS-vectors are now :
 -----------------------------------------------------------------------------
  energy-cutoff  :      600.00
  volume of cell :     1109.45
      direct lattice vectors                 reciprocal lattice vectors
     6.310999582  0.006349980 -0.000475932     0.158476349 -0.022918733 -0.002862682
     1.747590918 12.083949197  0.001055667    -0.000084134  0.082767561 -0.011335379
     0.551094656  1.993263660 14.550127670     0.000005190 -0.000006755  0.068728648
  length of vectors
     6.311002795 12.209664341 14.696360792     0.160150605  0.083540212  0.068728649

VASP's OUTCAR for polymorph S47, relaxed in r2SCAN+D4
  FREE ENERGIE OF THE ION-ELECTRON SYSTEM (eV)
  ---------------------------------------------------
  free  energy   TOTEN  =      -593.70061138 eV
  energy  without entropy=     -593.70061138  energy(sigma->0) =     -593.70061138
  Edisp (eV):   -2.20419
  in kB      -3.81270    -3.02212    -2.78376    -0.04745    -0.01225    -0.00394
  external pressure =       -3.21 kB  Pullay stress =        0.00 kB
 VOLUME and BASIS-vectors are now :
 -----------------------------------------------------------------------------
  energy-cutoff  :      600.00
  volume of cell :     1113.17
      direct lattice vectors                 reciprocal lattice vectors
     6.316136017  0.014377818 -0.002348341     0.158376095 -0.023060860 -0.002814493
     1.764352308 12.116978434  0.001167345    -0.000192148  0.082557897 -0.011339726
     0.549755248  1.999798813 14.550046933     0.000025577 -0.000010346  0.068728756
  length of vectors
     6.316152818 12.244758340 14.697118489     0.160070959  0.083333262  0.068728762

VASP's OUTCAR for polymorph S47, relaxed in r2SCAN+rVV10
  FREE ENERGIE OF THE ION-ELECTRON SYSTEM (eV)
  ---------------------------------------------------
  free  energy   TOTEN  =      -582.6281179549 eV
  energy  without entropy=     -582.6281179549  energy(sigma->0) =     -582.62811795
  in kB       -3.4533586     -2.7267258     -2.3745101     -0.0324232     -0.0013743     -0.0005469
  external PRESSURE =      -2.8515315 kB  Pullay stress =       0.0000000 kB
 VOLUME and BASIS-vectors are now :
 -----------------------------------------------------------------------------
  energy-cutoff  :      600.00
  volume of cell :     1087.55
      direct lattice vectors                 reciprocal lattice vectors
     6.271910196 -0.011057822 -0.001543862     0.159399411 -0.023212950 -0.002931624
     1.745843084 11.988622328 -0.001680782     0.000144214  0.083389820 -0.011406433
     0.553829505  1.976902500 14.459683533     0.000017036  0.000007215  0.069156168
  length of vectors
     6.271920134 12.115074751 14.604701931     0.161107441  0.084166439  0.069156170

VASP's OUTCAR for polymorph S46, relaxed in r2SCAN+D3(BJ)
  FREE ENERGIE OF THE ION-ELECTRON SYSTEM (eV)
  ---------------------------------------------------
  free  energy   TOTEN  =      -593.83695983 eV
  energy  without entropy=     -593.83695983  energy(sigma->0) =     -593.83695983
 Edisp (eV)   -2.37761
  in kB      -2.76837    -2.82289    -3.36764    -0.00105    -0.09441    -0.00819
  external pressure =       -2.99 kB  Pullay stress =        0.00 kB
 VOLUME and BASIS-vectors are now :
 -----------------------------------------------------------------------------
  energy-cutoff  :      600.00
  volume of cell :     1145.93
      direct lattice vectors                 reciprocal lattice vectors
     8.501559243 -0.021657425 -0.025009373     0.117605521 -0.004639561 -0.002767662
     0.423709723 10.746433782 -0.010166370     0.000197182  0.093033547 -0.013535276
     0.367020468  1.823484725 12.538911081     0.000234729  0.000066176  0.079735247
  length of vectors
     8.501623614 10.754788344 12.676122896     0.117729537  0.094013208  0.079735620

VASP's OUTCAR for polymorph S46, relaxed in r2SCAN+D4
  FREE ENERGIE OF THE ION-ELECTRON SYSTEM (eV)
  ---------------------------------------------------
  free  energy   TOTEN  =      -593.53221314 eV
  energy  without entropy=     -593.53221314  energy(sigma->0) =     -593.53221314
  Edisp (eV):   -2.06014
  in kB      -2.66272    -2.69584    -3.25741     0.00962    -0.07251    -0.01281
  external pressure =       -2.87 kB  Pullay stress =        0.00 kB
 VOLUME and BASIS-vectors are now :
 -----------------------------------------------------------------------------
  energy-cutoff  :      600.00
  volume of cell :     1155.01
      direct lattice vectors                 reciprocal lattice vectors
     8.509754550 -0.023235209 -0.030686480     0.117489911 -0.004610518 -0.002690724
     0.422147750 10.779468212 -0.037474996     0.000205365  0.092714843 -0.013251495
     0.358706045  1.797610820 12.582646392     0.000287145  0.000264889  0.079428508
  length of vectors
     8.509841599 10.787796254 12.715465580     0.117611122  0.093657282  0.079429469

VASP's OUTCAR for polymorph S46, relaxed in r2SCAN+rVV10
  FREE ENERGIE OF THE ION-ELECTRON SYSTEM (eV)
  ---------------------------------------------------
  free  energy   TOTEN  =      -582.4267959280 eV
  energy  without entropy=     -582.4267959280  energy(sigma->0) =     -582.42679593
  in kB        0.4315357      0.3506019     -0.4569719     -0.0232090      0.0234631     -0.1162425
  external PRESSURE =       0.1083886 kB  Pullay stress =       0.0000000 kB
 VOLUME and BASIS-vectors are now :
 -----------------------------------------------------------------------------
  energy-cutoff  :      600.00
  volume of cell :     1100.83
      direct lattice vectors                 reciprocal lattice vectors
     8.387776113  0.029626343  0.037188596     0.119248945 -0.004570885 -0.002636148
     0.407490197 10.617214085  0.023787932    -0.000272454  0.094227629 -0.013615413
     0.341952710  1.788120136 12.368126444    -0.000358035 -0.000167487  0.080887103
  length of vectors
     8.387910874 10.625057602 12.501394203     0.119365628  0.095206616  0.080888069

VASP's OUTCAR for polymorph S57, relaxed in r2SCAN+D3(BJ)
  FREE ENERGIE OF THE ION-ELECTRON SYSTEM (eV)
  ---------------------------------------------------
  free  energy   TOTEN  =      -593.98983871 eV
  energy  without entropy=     -593.98983871  energy(sigma->0) =     -593.98983871
 Edisp (eV)   -2.48871
  in kB      -1.78696    -1.87348    -1.86598    -0.00691    -0.01889     0.05612
  external pressure =       -1.84 kB  Pullay stress =        0.00 kB
 VOLUME and BASIS-vectors are now :
 -----------------------------------------------------------------------------
  energy-cutoff  :      600.00
  volume of cell :     1103.23
      direct lattice vectors                 reciprocal lattice vectors
     9.795906541  0.009452443 -0.017237602     0.102073174 -0.009788077 -0.011210697
     1.070671163 11.165309457 -0.000008968    -0.000162906  0.089578711 -0.043455873
     1.577166151  4.895590173 10.085719046     0.000174454 -0.000016649  0.099130896
  length of vectors
     9.795926267 11.216526735 11.321483334     0.103152407  0.099562970  0.099131051

VASP's OUTCAR for polymorph S57, relaxed in r2SCAN+D4
  FREE ENERGIE OF THE ION-ELECTRON SYSTEM (eV)
  ---------------------------------------------------
  free  energy   TOTEN  =      -593.71275038 eV
  energy  without entropy=     -593.71275038  energy(sigma->0) =     -593.71275038
  Edisp (eV):   -2.18784
  in kB      -3.33780    -3.48856    -3.22289     0.02061    -0.03231    -0.03647
  external pressure =       -3.35 kB  Pullay stress =        0.00 kB
 VOLUME and BASIS-vectors are now :
 -----------------------------------------------------------------------------
  energy-cutoff  :      600.00
  volume of cell :     1115.68
      direct lattice vectors                 reciprocal lattice vectors
     9.822896933  0.010078387 -0.011645451     0.101799649 -0.009737121 -0.011220711
     1.074305788 11.219986665  0.010122475    -0.000142923  0.089179483 -0.043375800
     1.587625243  4.928227338 10.127072182     0.000117206 -0.000100336  0.098775676
  length of vectors
     9.822909006 11.271305876 11.373898609     0.102878008  0.099168849  0.098775796

VASP's OUTCAR for polymorph S57, relaxed in r2SCAN+rVV10
  FREE ENERGIE OF THE ION-ELECTRON SYSTEM (eV)
  ---------------------------------------------------
  free  energy   TOTEN  =      -582.6378746446 eV
  energy  without entropy=     -582.6378746446  energy(sigma->0) =     -582.63787464
  in kB       -2.5075093     -2.6226659     -2.5274820     -0.0066820     -0.0102241      0.0932135
  external PRESSURE =      -2.5525524 kB  Pullay stress =       0.0000000 kB
 VOLUME and BASIS-vectors are now :
 -----------------------------------------------------------------------------
  energy-cutoff  :      600.00
  volume of cell :     1093.66
      direct lattice vectors                 reciprocal lattice vectors
     9.759675632 -0.015758924  0.031027378     0.102481767 -0.009875056 -0.011100639
     1.073934737 11.136551868  0.007625862     0.000283360  0.089796878 -0.043522706
     1.560211823  4.874610469 10.067547304    -0.000316055 -0.000037584  0.099396237
  length of vectors
     9.759737675 11.188216189 11.293874308     0.103553143  0.099788704  0.099396747

VASP's OUTCAR for polymorph S558, relaxed in r2SCAN+D3(BJ)
  FREE ENERGIE OF THE ION-ELECTRON SYSTEM (eV)
  ---------------------------------------------------
  free  energy   TOTEN  =      -593.49078879 eV
  energy  without entropy=     -593.49078879  energy(sigma->0) =     -593.49078879
 Edisp (eV)   -2.45411
  in kB      -2.80167    -2.85031    -2.80028     0.01910    -0.03228    -0.00535
  external pressure =       -2.82 kB  Pullay stress =        0.00 kB
 VOLUME and BASIS-vectors are now :
 -----------------------------------------------------------------------------
  energy-cutoff  :      600.00
  volume of cell :     1113.04
      direct lattice vectors                 reciprocal lattice vectors
    10.308206970 -0.018885604 -0.004759821     0.096929374 -0.032622039 -0.045352087
     3.381074945 10.057485616 -0.008163123     0.000181230  0.099366066 -0.001771898
     5.080193217  0.182014735 10.726788803     0.000043149  0.000061142  0.093203072
  length of vectors
    10.308225369 10.610596182 11.870361852     0.111876328  0.099382029  0.093203102

VASP's OUTCAR for polymorph S558, relaxed in r2SCAN+D4
  FREE ENERGIE OF THE ION-ELECTRON SYSTEM (eV)
  ---------------------------------------------------
  free  energy   TOTEN  =      -593.20009616 eV
  energy  without entropy=     -593.20009616  energy(sigma->0) =     -593.20009616
  Edisp (eV):   -2.15529
  in kB      -2.66630    -2.68552    -2.77036     0.00572    -0.05980     0.04334
  external pressure =       -2.71 kB  Pullay stress =        0.00 kB
 VOLUME and BASIS-vectors are now :
 -----------------------------------------------------------------------------
  energy-cutoff  :      600.00
  volume of cell :     1117.56
      direct lattice vectors                 reciprocal lattice vectors
    10.324033736 -0.023576871 -0.006062089     0.096760479 -0.032538174 -0.045265342
     3.381708376 10.065951337 -0.006891617     0.000225648  0.099267777 -0.001785937
     5.086556052  0.181707912 10.742549125     0.000054747  0.000045321  0.093061086
  length of vectors
    10.324062437 10.618821750 11.887322320     0.111670382  0.099284098  0.093061113

VASP's OUTCAR for polymorph S558, relaxed in r2SCAN+rVV10
  FREE ENERGIE OF THE ION-ELECTRON SYSTEM (eV)
  ---------------------------------------------------
  free  energy   TOTEN  =      -582.1448560043 eV
  energy  without entropy=     -582.1448560043  energy(sigma->0) =     -582.14485600
  in kB       -2.8142170     -2.8408812     -2.8218683      0.0130565     -0.0137715     -0.0089683
  external PRESSURE =      -2.8256555 kB  Pullay stress =       0.0000000 kB
 VOLUME and BASIS-vectors are now :
 -----------------------------------------------------------------------------
  energy-cutoff  :      600.00
  volume of cell :     1097.60
      direct lattice vectors                 reciprocal lattice vectors
    10.257303235  0.025246747  0.013854156     0.097633230 -0.032592870 -0.045529869
     3.358051662 10.035617415  0.016864890    -0.000243139  0.099729346 -0.001724626
     5.045528089  0.196965283 10.678518246    -0.000126284 -0.000115220  0.093707745
  length of vectors
    10.257343662 10.582552258 11.812150565     0.112550041  0.099744553  0.093707901

VASP's OUTCAR for polymorph S583, relaxed in r2SCAN+D3(BJ)
  FREE ENERGIE OF THE ION-ELECTRON SYSTEM (eV)
  ---------------------------------------------------
  free  energy   TOTEN  =      -593.49458476 eV
  energy  without entropy=     -593.49458476  energy(sigma->0) =     -593.49458476
 Edisp (eV)   -2.47561
  in kB      -1.96116    -1.87936    -1.92816     0.02197     0.01826     0.03437
  external pressure =       -1.92 kB  Pullay stress =        0.00 kB
 VOLUME and BASIS-vectors are now :
 -----------------------------------------------------------------------------
  energy-cutoff  :      600.00
  volume of cell :     1103.93
      direct lattice vectors                 reciprocal lattice vectors
    10.310359053 -0.015892991  0.023992775     0.097050236 -0.031855269 -0.047057906
     3.301293530 10.017589699  0.027164500     0.000152744  0.099772849  0.000452098
     5.167152299 -0.056370982 10.694676004    -0.000218114 -0.000181958  0.093608892
  length of vectors
    10.310399218 10.547576985 11.877656983     0.112463118  0.099773990  0.093609323

VASP's OUTCAR for polymorph S583, relaxed in r2SCAN+D4
  FREE ENERGIE OF THE ION-ELECTRON SYSTEM (eV)
  ---------------------------------------------------
  free  energy   TOTEN  =      -593.20250646 eV
  energy  without entropy=     -593.20250646  energy(sigma->0) =     -593.20250646
  Edisp (eV):   -2.17009
  in kB      -1.97536    -2.01387    -2.05589     0.01159     0.02952     0.01451
  external pressure =       -2.02 kB  Pullay stress =        0.00 kB
 VOLUME and BASIS-vectors are now :
 -----------------------------------------------------------------------------
  energy-cutoff  :      600.00
  volume of cell :     1110.28
      direct lattice vectors                 reciprocal lattice vectors
    10.332101907 -0.014859414  0.020006823     0.096830955 -0.031805454 -0.046979076
     3.309293745 10.042852294  0.021809670     0.000142182  0.099525385  0.000492444
     5.173864473 -0.060358815 10.704978039    -0.000181260 -0.000143325  0.093501281
  length of vectors
    10.332131963 10.574061800 11.889872648     0.112226798  0.099526705  0.093501567

VASP's OUTCAR for polymorph S733, relaxed in r2SCAN+D3(BJ)
  FREE ENERGIE OF THE ION-ELECTRON SYSTEM (eV)
  ---------------------------------------------------
  free  energy   TOTEN  =      -593.33984079 eV
  energy  without entropy=     -593.33984079  energy(sigma->0) =     -593.33984079
 Edisp (eV)   -2.47104
  in kB      -2.51673    -2.49251    -2.53090    -0.00025    -0.02113    -0.00075
  external pressure =       -2.51 kB  Pullay stress =        0.00 kB
 VOLUME and BASIS-vectors are now :
 -----------------------------------------------------------------------------
  energy-cutoff  :      600.00
  volume of cell :     1105.70
      direct lattice vectors                 reciprocal lattice vectors
    10.303627553 -0.012167267  0.005797608     0.097035734 -0.036610986 -0.045797919
     3.731696603  9.880098813  0.008466663     0.000118295  0.101167101  0.002079228
     5.038827670 -0.229076673 10.859294019    -0.000051898 -0.000059331  0.092109847
  length of vectors
    10.303636368 10.561343843 11.973576200     0.113374368  0.101188534  0.092109881

VASP's OUTCAR for polymorph S733, relaxed in r2SCAN+D4
  FREE ENERGIE OF THE ION-ELECTRON SYSTEM (eV)
  ---------------------------------------------------
  free  energy   TOTEN  =      -593.04804176 eV
  energy  without entropy=     -593.04804176  energy(sigma->0) =     -593.04804176
  Edisp (eV):   -2.16926
  in kB      -2.34355    -2.30049    -2.38505     0.01888    -0.01403     0.00667
  external pressure =       -2.34 kB  Pullay stress =        0.00 kB
 VOLUME and BASIS-vectors are now :
 -----------------------------------------------------------------------------
  energy-cutoff  :      600.00
  volume of cell :     1110.73
      direct lattice vectors                 reciprocal lattice vectors
    10.318758801 -0.013271276  0.006654428     0.096893350 -0.036550402 -0.045710852
     3.736135449  9.891002365  0.010644507     0.000128639  0.101051184  0.002056298
     5.047142029 -0.227835429 10.880610454    -0.000059384 -0.000076505  0.091932552
  length of vectors
    10.318769481 10.573114451 11.996384267     0.113197770  0.101072185  0.091932603

VASP's OUTCAR for polymorph S733, relaxed in r2SCAN+rVV10
  FREE ENERGIE OF THE ION-ELECTRON SYSTEM (eV)
  ---------------------------------------------------
  free  energy   TOTEN  =      -581.9943233015 eV
  energy  without entropy=     -581.9943233015  energy(sigma->0) =     -581.99432330
  in kB       -2.6386376     -2.5688561     -2.6544244     -0.0422195     -0.0579032      0.0075644
  external PRESSURE =      -2.6206394 kB  Pullay stress =       0.0000000 kB
 VOLUME and BASIS-vectors are now :
 -----------------------------------------------------------------------------
  energy-cutoff  :      600.00
  volume of cell :     1090.73
      direct lattice vectors                 reciprocal lattice vectors
    10.272192521  0.019797854  0.003153208     0.097435162 -0.036754106 -0.046012702
     3.712964067  9.855145610 -0.009645517    -0.000196340  0.101545811  0.002047713
     5.014226655 -0.207767537 10.783941577    -0.000028666  0.000101573  0.092745758
  length of vectors
    10.272212083 10.531385958 11.894495880     0.113849216  0.101566645  0.092745818

VASP's OUTCAR for Cs3CoH6, relaxed in r2SCAN+D3(BJ)
  FREE ENERGIE OF THE ION-ELECTRON SYSTEM (eV)
  ---------------------------------------------------
  free  energy   TOTEN  =      -118.4942085479 eV
  energy  without entropy=     -118.4942085479  energy(sigma->0) =     -118.49420855
 Edisp (eV)   -0.61118
  in kB      -5.17236    -5.17236    -5.17236     0.00000    -0.00000    -0.00000
  external pressure =       -5.17 kB  Pullay stress =        0.00 kB
 VOLUME and BASIS-vectors are now :
 -----------------------------------------------------------------------------
  energy-cutoff  :      600.00
  volume of cell :      173.51
      direct lattice vectors                 reciprocal lattice vectors
     0.000000000  4.426871153  4.426871153    -0.112946590  0.112946590  0.112946590
     4.426871153 -0.000000000  4.426871153     0.112946590 -0.112946590  0.112946590
     4.426871153  4.426871153 -0.000000000     0.112946590  0.112946590 -0.112946590
  length of vectors
     6.260541224  6.260541224  6.260541224     0.195629232  0.195629232  0.195629232

VASP's OUTCAR for Cs3CoH6, relaxed in r2SCAN+D4
  FREE ENERGIE OF THE ION-ELECTRON SYSTEM (eV)
  ---------------------------------------------------
  free  energy   TOTEN  =      -118.3484718131 eV
  energy  without entropy=     -118.3484718131  energy(sigma->0) =     -118.34847181
  Edisp (eV):   -0.46217
  in kB      -4.94757    -4.94757    -4.94757    -0.00000    -0.00000     0.00000
  external pressure =       -4.95 kB  Pullay stress =        0.00 kB
 VOLUME and BASIS-vectors are now :
 -----------------------------------------------------------------------------
  energy-cutoff  :      600.00
  volume of cell :      174.72
      direct lattice vectors                 reciprocal lattice vectors
     0.000000000  4.437187944  4.437187944    -0.112683981  0.112683981  0.112683981
     4.437187944 -0.000000000  4.437187944     0.112683981 -0.112683981  0.112683981
     4.437187944  4.437187944 -0.000000000     0.112683981  0.112683981 -0.112683981
  length of vectors
     6.275131370  6.275131370  6.275131370     0.195174380  0.195174380  0.195174380

VASP's OUTCAR for CsH, relaxed in r2SCAN+D3(BJ)
  FREE ENERGIE OF THE ION-ELECTRON SYSTEM (eV)
  ---------------------------------------------------
  free  energy   TOTEN  =       -30.7770886246 eV
  energy  without entropy=      -30.7770886246  energy(sigma->0) =      -30.77708862
 Edisp (eV)   -0.10519
  in kB      -0.70207    -0.70207    -0.70207    -0.00000    -0.00000    -0.00000
  external pressure =       -0.70 kB  Pullay stress =        0.00 kB
 VOLUME and BASIS-vectors are now :
 -----------------------------------------------------------------------------
  energy-cutoff  :      600.00
  volume of cell :       63.13
      direct lattice vectors                 reciprocal lattice vectors
     0.000000000  3.160395723  3.160395723    -0.158208036  0.158208036  0.158208036
     3.160395723  0.000000000  3.160395723     0.158208036 -0.158208036  0.158208036
     3.160395723  3.160395723  0.000000000     0.158208036  0.158208036 -0.158208036
  length of vectors
     4.469474494  4.469474494  4.469474494     0.274024356  0.274024356  0.274024356

VASP's OUTCAR for CsH, relaxed in r2SCAN+D4
  FREE ENERGIE OF THE ION-ELECTRON SYSTEM (eV)
  ---------------------------------------------------
  free  energy   TOTEN  =       -30.8021675526 eV
  energy  without entropy=      -30.8021675526  energy(sigma->0) =      -30.80216755
  Edisp (eV):   -0.13131
  in kB      -0.68931    -0.68931    -0.68931     0.00000    -0.00000     0.00000
  external pressure =       -0.69 kB  Pullay stress =        0.00 kB
 VOLUME and BASIS-vectors are now :
 -----------------------------------------------------------------------------
  energy-cutoff  :      600.00
  volume of cell :       62.61
      direct lattice vectors                 reciprocal lattice vectors
     0.000000000  3.151613869  3.151613869    -0.158648877  0.158648877  0.158648877
     3.151613869  0.000000000  3.151613869     0.158648877 -0.158648877  0.158648877
     3.151613869  3.151613869  0.000000000     0.158648877  0.158648877 -0.158648877
  length of vectors
     4.457055076  4.457055076  4.457055076     0.274787915  0.274787915  0.274787915

VASP's OUTCAR for Cs5Fe2H15, relaxed in r2SCAN+D3(BJ)
  FREE ENERGIE OF THE ION-ELECTRON SYSTEM (eV)
  ---------------------------------------------------
  free  energy   TOTEN  =      -221.5029331984 eV
  energy  without entropy=     -221.5029331984  energy(sigma->0) =     -221.50293320
 Edisp (eV)   -1.03107
  in kB      -5.46728    -5.33707    -5.33887    -0.01071    -0.05655     0.02577
  external pressure =       -5.38 kB  Pullay stress =        0.00 kB
 VOLUME and BASIS-vectors are now :
 -----------------------------------------------------------------------------
  energy-cutoff  :      600.00
  volume of cell :      358.38
      direct lattice vectors                 reciprocal lattice vectors
     6.087904660  0.002383574 -0.000582125     0.164288428 -0.087200713 -0.061094051
     3.045265851  5.739177568 -0.002593324    -0.000065865  0.174287156  0.024817853
     3.040423788 -1.459779961 10.259596303     0.000009305  0.000039107  0.097472529
  length of vectors
     6.087905154  6.497061643 10.799743082     0.195773172  0.176045287  0.097472537

VASP's OUTCAR for Cs5Fe2H15, relaxed in r2SCAN+D4
  FREE ENERGIE OF THE ION-ELECTRON SYSTEM (eV)
  ---------------------------------------------------
  free  energy   TOTEN  =      -221.2953078717 eV
  energy  without entropy=     -221.2953078717  energy(sigma->0) =     -221.29530787
  Edisp (eV):   -0.81898
  in kB      -5.32255    -5.13464    -5.15775    -0.00018    -0.07566     0.01938
  external pressure =       -5.20 kB  Pullay stress =        0.00 kB
 VOLUME and BASIS-vectors are now :
 -----------------------------------------------------------------------------
  energy-cutoff  :      600.00
  volume of cell :      360.32
      direct lattice vectors                 reciprocal lattice vectors
     6.102662221  0.002060895 -0.000332019     0.163889016 -0.087133770 -0.061049501
     3.052338152  5.745633803 -0.006454401    -0.000057441  0.174103682  0.024893181
     3.048296830 -1.468752067 10.279531503     0.000005257  0.000106503  0.097294356
  length of vectors
     6.102662578  6.506083126 10.822112277     0.195394332  0.175874290  0.097294415

VASP's OUTCAR for Fe, relaxed in r2SCAN+D3(BJ)
  FREE ENERGIE OF THE ION-ELECTRON SYSTEM (eV)
  ---------------------------------------------------
  free  energy   TOTEN  =       -15.8273087455 eV
  energy  without entropy=      -15.8235132392  energy(sigma->0) =      -15.82541099
 Edisp (eV)   -0.16493
  in kB     -59.73350   -59.73350   -59.73350    -0.00000    -0.00000    -0.00000
  external pressure =      -59.73 kB  Pullay stress =        0.00 kB
 VOLUME and BASIS-vectors are now :
 -----------------------------------------------------------------------------
  energy-cutoff  :      600.00
  volume of cell :       11.55
      direct lattice vectors                 reciprocal lattice vectors
    -1.423874947  1.423874947  1.423874947    -0.000000000  0.351154433  0.351154433
     1.423874947 -1.423874947  1.423874947     0.351154433 -0.000000000  0.351154433
     1.423874947  1.423874947 -1.423874947     0.351154433  0.351154433 -0.000000000
  length of vectors
     2.466223751  2.466223751  2.466223751     0.496607362  0.496607362  0.496607362
